# A search under pressure: NaInAgHgO2

DFT here is VASP in r²SCAN+rVV10.

S2 at 8.5 GPa, as DFT relaxed it:
Cm; a 16.505, b 3.132, c 20.565, α 90.0, β 106.8, γ 90.0
Na 2a 0.794 0.500 0.009
Na 2a 0.109 0.500 0.272
Na 2a 0.961 0.000 0.010
Na 2a 0.784 0.500 0.272
Na 2a 0.628 0.000 0.008
Na 2a 0.977 0.000 0.745
In 2a 0.787 0.000 0.141
In 2a 0.302 0.500 0.877
In 2a 0.954 0.500 0.145
In 2a 0.969 0.500 0.878
In 2a 0.620 0.500 0.141
In 2a 0.134 0.000 0.874
Ag 2a 0.229 0.000 0.500
Ag 2a 0.288 0.500 0.725
Ag 2a 0.880 0.000 0.527
Ag 2a 0.007 0.500 0.622
Ag 2a 0.182 0.500 0.597
Ag 2a 0.916 0.500 0.420
Hg 2a 0.844 0.500 0.633
Hg 2a 0.954 0.000 0.314
Hg 2a 0.047 0.000 0.514
Hg 2a 0.765 0.000 0.390
Hg 2a 0.097 0.500 0.407
Hg 2a 0.137 0.000 0.703
O 2a 0.878 0.000 0.084
O 2a 0.211 0.500 0.935
O 2a 0.394 0.500 0.819
O 2a 0.862 0.500 0.200
O 2a 0.543 0.000 0.084
O 2a 0.379 0.000 0.937
O 2a 0.055 0.500 0.816
O 2a 0.033 0.000 0.203
O 2a 0.709 0.500 0.082
O 2a 0.047 0.000 0.937
O 2a 0.226 0.000 0.818
O 2a 0.698 0.000 0.203
Na has 3 or 6 O at 2.22–2.37 Å; In has 6 O at 2.14–2.21 Å; Ag has 0 or 1 O at 2.21 Å; Hg has 0 to 3 O at 2.40–2.93 Å; Ag–Ag contacts of 2.70 Å.

VASP's OSZICAR for S2 at 8.5 GPa, and the stress from its OUTCAR, to which the script adds a correction for the finite basis (the Pulay stress):
       N       E                     dE             d eps       ncg     rms          rms(c)
DAV:   1    -0.690374244235E+03   -0.69037E+03   -0.60520E+01 45050   0.115E+02    0.362E+01
DAV:   2    -0.712700016517E+03   -0.22326E+02   -0.19503E+02 45540   0.142E+02    0.883E+01
DAV:   3    -0.670088424736E+03    0.42612E+02   -0.21436E+02 46470   0.846E+01    0.124E+01
DAV:   4    -0.669230873118E+03    0.85755E+00   -0.97228E+00 46340   0.217E+01    0.828E+00
DAV:   5    -0.668947364384E+03    0.28351E+00   -0.10956E+00 47270   0.922E+00    0.671E+00
DAV:   6    -0.668806119870E+03    0.14124E+00   -0.34840E-01 47610   0.464E+00    0.580E+00
DAV:   7    -0.668758851544E+03    0.47268E-01   -0.11463E-01 47120   0.326E+00    0.482E+00
DAV:   8    -0.668566868258E+03    0.19198E+00   -0.30030E-01 44430   0.103E+01    0.124E+00
DAV:   9    -0.668597671388E+03   -0.30803E-01   -0.44397E-01 46480   0.378E+00    0.123E+00
DAV:  10    -0.668602808118E+03   -0.51367E-02   -0.53377E-02 47450   0.162E+00    0.117E+00
DAV:  11    -0.668603424580E+03   -0.61646E-03   -0.65743E-03 47380   0.531E-01    0.119E+00
DAV:  12    -0.668603415715E+03    0.88656E-05   -0.13277E-03 43640   0.249E-01    0.119E+00
DAV:  13    -0.668602442991E+03    0.97272E-03   -0.32413E-04 36640   0.231E-01    0.114E+00
DAV:  14    -0.668598054802E+03    0.43882E-02   -0.28799E-02 43430   0.302E+00    0.118E+00
DAV:  15    -0.668598301970E+03   -0.24717E-03   -0.11696E-02 44770   0.672E-01    0.159E+00
DAV:  16    -0.668598263932E+03    0.38038E-04   -0.15462E-03 45600   0.325E-01    0.163E+00
DAV:  17    -0.668597483254E+03    0.78068E-03   -0.32973E-04 33870   0.281E-01    0.157E+00
DAV:  18    -0.668593678738E+03    0.38045E-02   -0.32536E-03 45250   0.166E+00    0.101E+00
DAV:  19    -0.668593704977E+03   -0.26239E-04   -0.21625E-03 45720   0.236E-01    0.933E-01
DAV:  20    -0.668593725596E+03   -0.20620E-04   -0.15454E-04 29780   0.106E-01    0.924E-01
DAV:  21    -0.668593698472E+03    0.27125E-04   -0.14958E-05 19670   0.527E-02    0.910E-01
DAV:  22    -0.668592979961E+03    0.71851E-03   -0.53496E-04 32510   0.544E-01    0.595E-01
DAV:  23    -0.668592754211E+03    0.22575E-03   -0.10033E-03 42760   0.455E-01    0.402E-01
DAV:  24    -0.668592776926E+03   -0.22715E-04   -0.24449E-04 33790   0.141E-01    0.376E-01
DAV:  25    -0.668592768576E+03    0.83500E-05   -0.24399E-05 19340   0.878E-02
   1 F= -.66859277E+03 E0= -.66858344E+03  d E =-.186487E-01
  in kB      82.24667    82.71403    82.34115     0.00000    -0.00000    -0.09725
  external pressure =       82.43 kB  Pullay stress =        0.00 kB

S1 at 8.5 GPa, as DFT relaxed it:
Cm; a 16.494, b 3.134, c 20.547, α 90.0, β 106.6, γ 90.0
Na 2a 0.208 0.500 0.991
Na 2a 0.893 0.500 0.729
Na 2a 0.041 0.000 0.990
Na 2a 0.219 0.500 0.728
Na 2a 0.374 0.000 0.992
Na 2a 0.024 0.000 0.254
In 2a 0.215 0.000 0.859
In 2a 0.700 0.500 0.124
In 2a 0.048 0.500 0.855
In 2a 0.032 0.500 0.121
In 2a 0.382 0.500 0.859
In 2a 0.867 0.000 0.127
Ag 2a 0.777 0.000 0.499
Ag 2a 0.711 0.500 0.275
Ag 2a 0.124 0.000 0.475
Ag 2a 0.856 0.000 0.292
Ag 2a 0.824 0.500 0.400
Ag 2a 0.088 0.500 0.581
Hg 2a 0.162 0.500 0.369
Hg 2a 0.048 0.000 0.687
Hg 2a 0.956 0.000 0.488
Hg 2a 0.990 0.500 0.370
Hg 2a 0.239 0.000 0.610
Hg 2a 0.905 0.500 0.594
O 2a 0.124 0.000 0.917
O 2a 0.790 0.500 0.065
O 2a 0.606 0.500 0.180
O 2a 0.141 0.500 0.800
O 2a 0.959 0.500 0.917
O 2a 0.623 0.000 0.063
O 2a 0.946 0.500 0.184
O 2a 0.969 0.000 0.797
O 2a 0.293 0.500 0.918
O 2a 0.954 0.000 0.063
O 2a 0.775 0.000 0.183
O 2a 0.304 0.000 0.797
Na has 3 or 6 O at 2.22–2.38 Å; In has 6 O at 2.14–2.21 Å; Ag has 0 or 1 O at 2.20–2.26 Å; Hg has 0 or 3 O at 2.85–2.92 Å; Ag–Ag contacts of 2.70 Å.

VASP's OSZICAR for S1 at 8.5 GPa, and the stress from its OUTCAR, to which the script adds a correction for the finite basis (the Pulay stress):
       N       E                     dE             d eps       ncg     rms          rms(c)
DAV:   1    -0.669070058215E+03   -0.66907E+03   -0.87351E+00 44940   0.373E+01    0.812E+00
DAV:   2    -0.668750181198E+03    0.31988E+00   -0.52351E+00 46668   0.213E+01    0.748E+00
DAV:   3    -0.668642617783E+03    0.10756E+00   -0.95206E-01 46584   0.823E+00    0.337E+00
DAV:   4    -0.668620162730E+03    0.22455E-01   -0.19045E-01 47652   0.644E+00    0.193E+00
DAV:   5    -0.668614492964E+03    0.56698E-02   -0.90398E-02 47508   0.434E+00    0.748E-01
DAV:   6    -0.668617255941E+03   -0.27630E-02   -0.35988E-02 47112   0.144E+00    0.733E-01
DAV:   7    -0.668617473833E+03   -0.21789E-03   -0.35893E-03 48264   0.524E-01    0.712E-01
DAV:   8    -0.668617250959E+03    0.22287E-03   -0.13926E-03 42060   0.526E-01    0.344E-01
DAV:   9    -0.668617207836E+03    0.43123E-04   -0.74608E-04 47460   0.400E-01    0.132E-01
DAV:  10    -0.668617176441E+03    0.31395E-04   -0.36966E-04 43572   0.195E-01    0.780E-02
DAV:  11    -0.668617201084E+03   -0.24643E-04   -0.12711E-04 38976   0.845E-02    0.375E-02
DAV:  12    -0.668617207407E+03   -0.63236E-05   -0.93548E-06 18816   0.534E-02
   1 F= -.66861721E+03 E0= -.66861059E+03  d E =-.132393E-01
  in kB      81.25538    81.54355    81.86719    -0.00000     0.00000    -0.18322
  external pressure =       81.56 kB  Pullay stress =        0.00 kB

S5 at 8.5 GPa, as DFT relaxed it:
Cm; a 16.522, b 3.134, c 20.521, α 90.0, β 106.7, γ 90.0
Na 2a 0.776 0.500 0.010
Na 2a 0.091 0.500 0.274
Na 2a 0.942 0.000 0.012
Na 2a 0.765 0.500 0.273
Na 2a 0.609 0.000 0.010
Na 2a 0.961 0.000 0.746
In 2a 0.768 0.000 0.142
In 2a 0.284 0.500 0.878
In 2a 0.935 0.500 0.147
In 2a 0.951 0.500 0.879
In 2a 0.602 0.500 0.143
In 2a 0.116 0.000 0.875
Ag 2a 0.210 0.000 0.500
Ag 2a 0.274 0.500 0.724
Ag 2a 0.862 0.000 0.523
Ag 2a 0.029 0.000 0.511
Ag 2a 0.162 0.500 0.595
Ag 2a 0.900 0.500 0.420
Hg 2a 0.991 0.500 0.619
Hg 2a 0.937 0.000 0.315
Hg 2a 0.745 0.000 0.390
Hg 2a 0.078 0.500 0.412
Hg 2a 0.126 0.000 0.705
Hg 2a 0.825 0.500 0.631
O 2a 0.859 0.000 0.085
O 2a 0.193 0.500 0.937
O 2a 0.376 0.500 0.820
O 2a 0.843 0.500 0.202
O 2a 0.024 0.500 0.085
O 2a 0.361 0.000 0.938
O 2a 0.037 0.500 0.818
O 2a 0.015 0.000 0.205
O 2a 0.690 0.500 0.084
O 2a 0.028 0.000 0.938
O 2a 0.208 0.000 0.820
O 2a 0.679 0.000 0.205
Na has 3 or 6 O at 2.21–2.37 Å; In has 6 O at 2.14–2.21 Å; Ag has 0 or 1 O at 2.20 Å; Hg has 0 to 3 O at 2.36–2.89 Å; Ag–Ag contacts of 2.75 Å.

VASP's OSZICAR for S5 at 8.5 GPa, and the stress from its OUTCAR, to which the script adds a correction for the finite basis (the Pulay stress):
       N       E                     dE             d eps       ncg     rms          rms(c)
DAV:   1    -0.672856105340E+03   -0.67286E+03   -0.12645E+01 41944   0.699E+01    0.127E+01
DAV:   2    -0.668960753292E+03    0.38954E+01   -0.27043E+01 44128   0.598E+01    0.133E+01
DAV:   3    -0.668615685971E+03    0.34507E+00   -0.38480E+00 46136   0.159E+01    0.603E+00
DAV:   4    -0.668613632102E+03    0.20539E-02   -0.79461E-01 45176   0.805E+00    0.520E+00
DAV:   5    -0.668600216375E+03    0.13416E-01   -0.19830E-01 46504   0.417E+00    0.384E+00
DAV:   6    -0.668586800588E+03    0.13416E-01   -0.10202E-01 43472   0.448E+00    0.620E-01
DAV:   7    -0.668586707460E+03    0.93128E-04   -0.49120E-02 45520   0.203E+00    0.363E-01
DAV:   8    -0.668587768263E+03   -0.10608E-02   -0.15424E-02 46608   0.999E-01    0.403E-01
DAV:   9    -0.668587904261E+03   -0.13600E-03   -0.17997E-03 44808   0.314E-01    0.404E-01
DAV:  10    -0.668587891262E+03    0.12999E-04   -0.36262E-04 32840   0.253E-01    0.376E-01
DAV:  11    -0.668589595756E+03   -0.17045E-02   -0.73705E-03 39928   0.137E+00    0.488E-01
DAV:  12    -0.668588284006E+03    0.13118E-02   -0.24069E-03 44640   0.617E-01    0.390E-01
DAV:  13    -0.668587598877E+03    0.68513E-03   -0.10708E-03 37432   0.346E-01    0.271E-01
DAV:  14    -0.668587428807E+03    0.17007E-03   -0.71070E-04 41016   0.274E-01    0.117E-01
DAV:  15    -0.668587427726E+03    0.10807E-05   -0.17234E-04 35936   0.116E-01    0.855E-02
DAV:  16    -0.668587400878E+03    0.26848E-04   -0.78976E-05 28544   0.110E-01    0.411E-02
DAV:  17    -0.668587397998E+03    0.28801E-05   -0.20643E-05 17208   0.666E-02
   1 F= -.66858740E+03 E0= -.66858040E+03  d E =-.139880E-01
  in kB      80.92432    82.03360    81.51386     0.00000    -0.00000    -0.11852
  external pressure =       81.49 kB  Pullay stress =        0.00 kB

Ag5Hg8 at 8.5 GPa, as DFT relaxed it:
I23; a 9.849, b 9.849, c 9.849, α 90.0, β 90.0, γ 90.0
Ag 8c 0.328 0.328 0.672
Ag 12d 0.000 0.643 0.000
Hg 24f 0.033 0.661 0.293
Hg 8c 0.114 0.886 0.114
Ag has 11 or 12 neighbours at 2.81–3.11 Å; Hg has 10 or 12 neighbours at 2.81–3.18 Å.

VASP's OSZICAR for Ag5Hg8 at 8.5 GPa, and the stress from its OUTCAR, to which the script adds a correction for the finite basis (the Pulay stress):
       N       E                     dE             d eps       ncg     rms          rms(c)
DAV:   1    -0.965096516809E+03   -0.96510E+03   -0.65570E+00  8464   0.163E+01    0.622E+00
DAV:   2    -0.965034425650E+03    0.62091E-01   -0.65421E-01 10560   0.464E+00    0.277E+00
DAV:   3    -0.965024486899E+03    0.99388E-02   -0.12359E-01 10168   0.143E+00    0.921E-01
DAV:   4    -0.965023302783E+03    0.11841E-02   -0.56804E-03  8232   0.515E-01    0.467E-01
DAV:   5    -0.965022917609E+03    0.38517E-03   -0.20913E-03  9544   0.277E-01    0.198E-01
DAV:   6    -0.965022740617E+03    0.17699E-03   -0.42779E-04  9368   0.887E-02    0.675E-02
DAV:   7    -0.965022767786E+03   -0.27169E-04   -0.14521E-05  4520   0.303E-02    0.449E-02
DAV:   8    -0.965022782116E+03   -0.14330E-04   -0.16178E-05  4352   0.172E-02    0.101E-02
DAV:   9    -0.965022786774E+03   -0.46577E-05   -0.65649E-06  3632   0.202E-02
   1 F= -.96502279E+03 E0= -.96500864E+03  d E =-.282856E-01
  in kB      81.30895    81.30895    81.30895    -0.00000     0.00000     0.00000
  external pressure =       81.31 kB  Pullay stress =        0.00 kB

Ag5Hg3 at 8.5 GPa, as DFT relaxed it:
Immm; a 4.017, b 4.091, c 16.762, α 90.0, β 90.0, γ 90.0
Ag 4i 0.500 0.500 0.750
Ag 2c 0.500 0.500 0.000
Ag 4j 0.500 0.000 0.873
Hg 4j 0.000 0.500 0.871
Hg 2a 0.000 0.000 0.000
Ag has 12 neighbours at 2.85–2.96 Å; Hg has 12 neighbours at 2.85–2.98 Å.

VASP's OSZICAR for Ag5Hg3 at 8.5 GPa, and the stress from its OUTCAR, to which the script adds a correction for the finite basis (the Pulay stress):
       N       E                     dE             d eps       ncg     rms          rms(c)
DAV:   1    -0.239561245209E+03   -0.23956E+03   -0.22998E+00 29724   0.144E+01    0.289E+00
DAV:   2    -0.239527000377E+03    0.34245E-01   -0.26108E-01 35524   0.546E+00    0.136E+00
DAV:   3    -0.239524340263E+03    0.26601E-02   -0.21250E-02 33372   0.115E+00    0.538E-01
DAV:   4    -0.239523619037E+03    0.72123E-03   -0.16293E-03 31500   0.474E-01    0.131E-01
DAV:   5    -0.239523627488E+03   -0.84518E-05   -0.22428E-04 36540   0.172E-01    0.581E-02
DAV:   6    -0.239523619344E+03    0.81446E-05   -0.33181E-05 30644   0.615E-02    0.224E-02
DAV:   7    -0.239523626378E+03   -0.70338E-05   -0.42611E-06 16564   0.210E-02    0.123E-02
DAV:   8    -0.239523631804E+03   -0.54268E-05   -0.26190E-06 14132   0.183E-02    0.253E-03
DAV:   9    -0.239523633149E+03   -0.13443E-05   -0.13389E-06 13828   0.137E-02
   1 F= -.23952363E+03 E0= -.23951719E+03  d E =-.128948E-01
  in kB      81.96455    78.41770    78.20707     0.00000    -0.00000     0.00000
  external pressure =       79.53 kB  Pullay stress =        0.00 kB

NaInO2 at 8.5 GPa, as DFT relaxed it:
R-3m; a 3.176, b 3.176, c 15.650, α 90.0, β 90.0, γ 120.0
Na 3b 0.667 0.333 0.833
In 3a 0.000 0.000 0.000
O 6c 0.333 0.667 0.925
Na has 6 O at 2.33 Å; In has 6 O at 2.17 Å.

VASP's OSZICAR for NaInO2 at 8.5 GPa, and the stress from its OUTCAR, to which the script adds a correction for the finite basis (the Pulay stress):
       N       E                     dE             d eps       ncg     rms          rms(c)
DAV:   1    -0.448183662374E+02   -0.44818E+02   -0.42449E-01 12192   0.222E+01    0.256E+00
DAV:   2    -0.447270728648E+02    0.91293E-01   -0.17602E-01 13656   0.181E+01    0.111E+00
DAV:   3    -0.447301333835E+02   -0.30605E-02   -0.33155E-02 13096   0.212E+00    0.161E+00
DAV:   4    -0.447299148452E+02    0.21854E-03   -0.15253E-03 13000   0.179E+00    0.252E+00
DAV:   5    -0.447304349867E+02   -0.52014E-03   -0.31139E-03 11976   0.296E+00    0.284E-01
DAV:   6    -0.447304397032E+02   -0.47165E-05   -0.36023E-04 13504   0.192E-01    0.987E-02
DAV:   7    -0.447304381444E+02    0.15588E-05   -0.41254E-06 10024   0.322E-02    0.738E-02
DAV:   8    -0.447304327719E+02    0.53725E-05   -0.32840E-06 10096   0.880E-02    0.472E-03
DAV:   9    -0.447304338716E+02   -0.10997E-05   -0.73355E-07  6256   0.133E-02
   1 F= -.44730434E+02 E0= -.44730434E+02  d E =-.347958E-13
  in kB      84.78963    84.78963    80.67217     0.00000    -0.00000     0.00000
  external pressure =       83.42 kB  Pullay stress =        0.00 kB
